# The linear electro-optic effect: LuTa3SeBr22, polymorph S2

The nominal charges in LuTa3SeBr22 are Lu +3, Ta +5, Se +4 and Br -1.

The modes are from r²SCAN+rVV10, and the response to a field from r²SCAN, in our DFT code.

A field changes the inverse of ε∞ by r times the field, which is the linear electro-optic effect. In a field too fast for the crystal to change its shape, r has two parts. The electrons' is −4d/n⁴ along a principal axis, from the second-harmonic tensor d that was calculated with the piezoelectricity. In pm/V, with the light's pairs xx, yy, zz, yz, xz and xy as rows and the field along x, y and z as columns, it is:

```
-0.131   0.106  -0.484
 0.235  -0.813   0.325
-0.337  -0.397   0.750
 0.249   0.324  -0.404
-0.495   0.198  -0.297
 0.127   0.252   0.223
```

The ions' part comes from modes that both carry a dipole p and have a Raman tensor R. A field E moves the mode by p·E/ω², which changes ε∞ by 4πR/V times that. The dipoles and tensors are those calculated for the infrared and Raman spectra. Each mode gives the following to r₃₃, the largest entry of the whole, and to its own largest entry, in pm/V:

| cm⁻¹ | Symmetry | Size of p (e/√amu) | Size of R (Å²/√amu) | To r₃₃ | Its largest |
| --- | --- | --- | --- | --- | --- |
| 17.6 | A | 0.0089 | 0.244 | 0.0593 | 0.0593 |
| 19.1 | A | 0.0042 | 0.191 | 0.0203 | 0.0203 |
| 20.8 | A | 0.0150 | 0.378 | -0.0034 | 0.1410 |
| 22.2 | A | 0.0090 | 0.285 | 0.0028 | 0.0486 |
| 29.7 | A | 0.0161 | 0.329 | 0.0432 | 0.0499 |
| 30.2 | A | 0.0078 | 0.322 | 0.0158 | 0.0276 |
| 36.7 | A | 0.0233 | 0.419 | -0.0032 | 0.0792 |
| 39.4 | A | 0.0614 | 1.338 | 0.0935 | 0.4961 |
| 43.8 | A | 0.0166 | 0.666 | -0.0247 | 0.0541 |
| 45.0 | A | 0.0102 | 1.099 | -0.0015 | 0.0775 |
| 46.1 | A | 0.0310 | 0.599 | -0.0034 | 0.1068 |
| 47.8 | A | 0.0201 | 0.841 | 0.0772 | 0.0993 |
| 49.6 | A | 0.0429 | 0.416 | 0.0161 | 0.0844 |
| 50.8 | A | 0.0481 | 0.792 | 0.0043 | 0.1716 |
| 52.6 | A | 0.0569 | 0.464 | 0.0056 | 0.1399 |
| 53.9 | A | 0.0217 | 0.171 | 0.0107 | 0.0165 |
| 55.3 | A | 0.0378 | 0.463 | -0.0402 | 0.0443 |
| 57.3 | A | 0.0287 | 0.384 | 0.0037 | 0.0375 |
| 59.6 | A | 0.1252 | 0.592 | 0.0163 | 0.2447 |
| 64.1 | A | 0.0918 | 0.600 | -0.1586 | 0.1586 |
| 67.6 | A | 0.1282 | 0.517 | 0.0249 | 0.2073 |
| 68.3 | A | 0.0722 | 0.885 | -0.1663 | 0.1663 |
| 72.3 | A | 0.0921 | 1.520 | 0.4328 | 0.4328 |
| 73.9 | A | 0.1375 | 0.578 | -0.0280 | 0.2031 |
| 75.4 | A | 0.0825 | 1.023 | 0.0449 | 0.1482 |
| 77.5 | A | 0.0739 | 1.361 | -0.0029 | 0.2263 |
| 80.3 | A | 0.0294 | 2.735 | 0.1246 | 0.1246 |
| 82.9 | A | 0.0312 | 1.329 | -0.0469 | 0.0486 |
| 84.0 | A | 0.0639 | 1.795 | -0.1589 | 0.2233 |
| 87.3 | A | 0.1090 | 1.018 | 0.0047 | 0.1757 |
| 88.7 | A | 0.0585 | 1.491 | 0.0565 | 0.1093 |
| 88.9 | A | 0.0523 | 1.142 | 0.0474 | 0.0715 |
| 89.9 | A | 0.0112 | 1.922 | -0.0051 | 0.0252 |
| 93.7 | A | 0.1045 | 2.092 | 0.3527 | 0.3527 |
| 95.0 | A | 0.1006 | 0.699 | 0.0355 | 0.0754 |
| 101.8 | A | 0.3105 | 1.567 | 0.5993 | 0.5993 |
| 103.5 | A | 0.1979 | 0.922 | -0.0639 | 0.1512 |
| 106.3 | A | 0.0513 | 2.583 | 0.0417 | 0.1169 |
| 108.0 | A | 0.0926 | 1.308 | 0.1693 | 0.1693 |
| 110.9 | A | 0.1138 | 0.357 | -0.0023 | 0.0466 |
| 111.9 | A | 0.0969 | 0.869 | -0.0009 | 0.0666 |
| 112.9 | A | 0.0339 | 0.984 | -0.0020 | 0.0312 |
| 113.0 | A | 0.0528 | 1.437 | -0.0097 | 0.0630 |
| 115.1 | A | 0.0365 | 4.245 | 0.0349 | 0.0749 |
| 116.0 | A | 0.0821 | 1.363 | -0.0043 | 0.1146 |
| 117.7 | A | 0.0524 | 2.879 | -0.0032 | 0.1154 |
| 121.0 | A | 0.1605 | 1.767 | 0.0874 | 0.2130 |
| 125.4 | A | 0.4230 | 2.790 | 0.0795 | 0.9381 |
| 126.2 | A | 0.0575 | 4.621 | -0.0039 | 0.2264 |
| 127.9 | A | 0.1011 | 2.355 | 0.0750 | 0.1307 |
| 128.6 | A | 0.1337 | 3.141 | 0.1363 | 0.2399 |
| 135.1 | A | 0.1764 | 0.625 | -0.0005 | 0.0575 |
| 143.6 | A | 0.1961 | 0.636 | 0.0040 | 0.0537 |
| 145.8 | A | 0.5026 | 7.687 | 0.8544 | 2.3483 |
| 151.0 | A | 0.0172 | 0.720 | 0.0034 | 0.0044 |
| 151.2 | A | 0.1982 | 3.117 | 0.2485 | 0.2908 |
| 154.1 | A | 0.1665 | 5.393 | -0.2711 | 0.5889 |
| 163.0 | A | 0.2778 | 2.004 | -0.2257 | 0.2257 |
| 164.5 | A | 0.2459 | 0.844 | 0.0059 | 0.0878 |
| 166.4 | A | 0.0441 | 3.224 | 0.0473 | 0.0513 |
| 170.5 | A | 0.1222 | 3.615 | 0.0204 | 0.2212 |
| 177.3 | A | 0.3917 | 3.758 | -0.1063 | 0.5368 |
| 183.8 | A | 0.3148 | 2.921 | 0.1220 | 0.2929 |
| 205.5 | A | 0.4384 | 1.836 | 0.0091 | 0.1740 |
| 214.3 | A | 0.3394 | 5.090 | -0.2261 | 0.3363 |
| 219.2 | A | 0.3806 | 1.156 | -0.0801 | 0.0801 |
| 220.6 | A | 0.0531 | 3.975 | -0.0216 | 0.0566 |
| 231.5 | A | 0.4816 | 5.138 | -0.0795 | 0.6706 |
| 232.3 | A | 0.6577 | 1.881 | -0.0269 | 0.2319 |
| 235.6 | A | 0.2122 | 3.887 | -0.0103 | 0.1214 |
| 236.3 | A | 0.6273 | 4.389 | -0.1052 | 0.4187 |
| 241.6 | A | 0.5854 | 4.003 | -0.4183 | 0.4183 |
| 248.4 | A | 0.1558 | 4.106 | -0.0023 | 0.1191 |
| 249.6 | A | 0.3565 | 1.307 | 0.0000 | 0.0789 |
| 254.8 | A | 0.5277 | 2.436 | -0.0017 | 0.2554 |
| 258.7 | A | 0.3159 | 5.119 | 0.2483 | 0.2599 |
| 262.8 | A | 0.0628 | 7.532 | -0.0229 | 0.0993 |
| 264.6 | A | 0.1820 | 2.524 | 0.0479 | 0.0787 |

Together with the electrons' part, the tensor at zero strain is:

```
-0.125   0.710   1.090
 0.826  -1.006   1.312
-1.511  -0.698   2.746
 1.468   0.858  -0.688
-0.298   0.659  -0.644
 0.863   0.922   1.133
```

So r₃₃ is 0.750 from the electrons plus 1.996 from the ions, or 2.746 pm/V. The estimate for d gives an error of 0.001, an error of 0.245 Å² in each atom's Raman slopes 0.038, the tests of the frequencies 0.003 and the error of ε∞ 0.005, which is 0.038 in quadrature. A slow field also strains the crystal, which adds a part that isn't included. The light's frequency is taken as zero.

The error bars are numerical, and rounded up. They leave out the functional's own error, which is usually the larger, and all effects of temperature.
